# A shear to the peak of the stress for F1-1: KRb3Ca6Au2F18

Its self-consistent runs, the preliminary ones and those for corrections included. Energies and band edges depend on the cutoff and k-points, and different programs and functionals share no zero. A gap that is reported also takes in k-points off these meshes
| Program | Functional | Cutoff (eV) | Cell | Å³/atom | k-points | Energy (eV) | Band edges on its mesh (eV) | Pressure (GPa) | Largest force (eV/Å) |
| --- | --- | --- | --- | --- | --- | --- | --- | --- | --- |
| Our DFT code | r2scan+rvv10 | 500 | Rb6K2Ca12Au4F36 | 16.054 | 7 | −126473.01981 | 5.0692 7.8938 | 0.003 | 0.0101 |
| Our DFT code | r2scan+rvv10 | 500 | Rb6K2Ca12Au4F36 | 16.054 | 22 | −126473.01961 | 5.0691 7.8938 | 0.004 | 0.0101 |
| Our DFT code | r2scan+rvv10 | 500 | Rb6K2Ca12Au4F36 | 16.054 | 10 | −126473.01237 | 5.0744 7.8995 | −0.002 | 0.0003 |
| Our DFT code | r2scan+rvv10 | 500 | Rb6K2Ca12Au4F36 | 16.214 | 10 | −126472.98311 | 4.9348 7.7967 | −0.533 | 0.0003 |
| Our DFT code | r2scan+rvv10 | 500 | Rb6K2Ca12Au4F36 | 16.214 | 10 | −126472.98857 | 4.9786 7.8034 | −0.501 | 0.0005 |
| Our DFT code | r2scan+rvv10 | 500 | Rb6K2Ca12Au4F36 | 16.214 | 10 | −126472.99013 | 4.9838 7.7962 | −0.487 | 0.0004 |
| Our DFT code | r2scan+rvv10 | 500 | Rb6K2Ca12Au4F36 | 16.054 | 10 | −126473.01238 | 5.0765 7.8987 | −0.001 | 0.0017 |
| Our DFT code | r2scan+rvv10 | 500 | Rb6K2Ca12Au4F36 | 16.055 | 10 | −126473.01546 | 5.0742 7.8853 | 0.006 | 0.0012 |
| Our DFT code | r2scan+rvv10 | 500 | Rb6K2Ca12Au4F36 | 16.055 | 10 | −126473.01779 | 5.0632 7.8868 | −0.000 | 0.0022 |
| Our DFT code | r2scan+rvv10 | 500 | Rb6K2Ca12Au4F36 | 16.054 | 10 | −126473.00622 | 5.0957 7.9119 | 0.003 | 0.0013 |
| Our DFT code | r2scan+rvv10 | 500 | Rb6K2Ca12Au4F36 | 16.056 | 10 | −126473.00623 | 5.0954 7.9129 | −0.000 | 0.0024 |
| Our DFT code | r2scan+rvv10 | 500 | Rb6K2Ca12Au4F36 | 16.054 | 10 | −126473.01794 | 5.0694 7.8931 | 0.004 | 0.0019 |
| Our DFT code | r2scan+rvv10 | 500 | Rb6K2Ca12Au4F36 | 16.055 | 10 | −126473.01793 | 5.0682 7.8918 | −0.001 | 0.0018 |
| Our DFT code | r2scan+rvv10 | 500 | Rb6K2Ca12Au4F36 | 16.054 | 10 | −126473.00634 | 5.0949 7.9123 | 0.003 | 0.0002 |
| Our DFT code | r2scan+rvv10 | 500 | Rb6K2Ca12Au4F36 | 16.056 | 10 | −126473.00628 | 5.0960 7.9127 | 0.001 | 0.0020 |
